# More states and competing phases in DFT: K16CaPb11Br32O4

DFT here is VASP in r²SCAN+rVV10.

CaPb2Br2O2, as DFT relaxed it:
C2/m; a 12.823, b 3.900, c 8.096, α 90.0, β 124.5, γ 90.0
Ca 2c 0.000 0.000 0.500
Pb 4i 0.685 0.500 0.275
Br 4i 0.925 0.500 0.189
O 4i 0.804 0.000 0.434
Ca has 6 Br/O at 2.25–2.89 Å; Pb has 3 O at 2.28–2.36 Å.

The relaxation of CaPb2Br2O2 on the coarser k-mesh, printed by the script:
step   energy/eV  volume/Å³  force/(eV/Å)  pressure/GPa  cycles
   1   -173.0876    176.559        0.0825        -1.063      10
   2  -173.10706    173.036        0.0855        -0.763      11
   3  -173.12719    165.391        0.0258         0.361      12
   4  -173.12939    166.895        0.0119         0.025      15

VASP's OSZICAR for CaPb2Br2O2, on the final 6×4×4 k-mesh:
       N       E                     dE             d eps       ncg     rms          rms(c)
DAV:   1    -0.173257541723E+03   -0.17326E+03   -0.23122E+00  7384   0.226E+01    0.233E+00
DAV:   2    -0.173131138818E+03    0.12640E+00   -0.51220E-01  7960   0.109E+01    0.603E-01
DAV:   3    -0.173130927721E+03    0.21110E-03   -0.84248E-02  6992   0.195E+00    0.387E-01
DAV:   4    -0.173130027565E+03    0.90016E-03   -0.19721E-02  8424   0.133E+00    0.298E-01
DAV:   5    -0.173129373930E+03    0.65364E-03   -0.44838E-03  7920   0.937E-01    0.100E-01
DAV:   6    -0.173129449553E+03   -0.75623E-04   -0.70875E-04  6792   0.175E-01    0.433E-02
DAV:   7    -0.173129427803E+03    0.21750E-04   -0.13255E-04  8136   0.105E-01    0.213E-02
DAV:   8    -0.173129430758E+03   -0.29546E-05   -0.22622E-05  7176   0.356E-02    0.800E-03
DAV:   9    -0.173129430240E+03    0.51812E-06   -0.13409E-06  3392   0.148E-02
   1 F= -.17312943E+03 E0= -.17312943E+03  d E =-.181175E-34

Pb4Br6O, as DFT relaxed it:
P63mc; a 9.911, b 9.911, c 7.430, α 90.0, β 90.0, γ 120.0
Pb 2b 0.667 0.333 0.426
Pb 6c 0.799 0.597 0.841
Br 6c 0.859 0.719 0.459
Br 6c 0.468 0.936 0.641
O 2b 0.667 0.333 0.745
Pb has 7 or 8 Br/O at 2.37–3.36 Å.

The relaxation of Pb4Br6O on the coarser k-mesh, printed by the script:
step   energy/eV  volume/Å³  force/(eV/Å)  pressure/GPa  cycles
   1  -637.32784    651.673        0.1016        -0.878      14
   2  -637.37913    638.726        0.1087        -0.269      12
   3  -637.39538    632.124        0.0117         0.074      13

VASP's OSZICAR for Pb4Br6O, on the final 3×3×3 k-mesh:
       N       E                     dE             d eps       ncg     rms          rms(c)
DAV:   1    -0.637563253490E+03   -0.63756E+03   -0.30479E+00  1844   0.149E+01    0.249E+00
DAV:   2    -0.637374702261E+03    0.18855E+00   -0.44567E-01  2256   0.846E+00    0.745E-01
DAV:   3    -0.637381032176E+03   -0.63299E-02   -0.17664E-01  2652   0.178E+00    0.554E-01
DAV:   4    -0.637383245420E+03   -0.22132E-02   -0.39487E-02  2744   0.186E+00    0.389E-01
DAV:   5    -0.637380169316E+03    0.30761E-02   -0.11357E-02  2488   0.119E+00    0.929E-02
DAV:   6    -0.637380652690E+03   -0.48337E-03   -0.41196E-03  2560   0.269E-01    0.366E-02
DAV:   7    -0.637380679420E+03   -0.26730E-04   -0.27550E-04  2488   0.853E-02    0.114E-02
DAV:   8    -0.637380685486E+03   -0.60655E-05   -0.18899E-05  1536   0.346E-02
   1 F= -.63738069E+03 E0= -.63738069E+03  d E =-.550178-120

Pb2Br2O, as DFT relaxed it:
Ibam; a 7.391, b 12.124, c 6.164, α 90.0, β 90.0, γ 90.0
Pb 8j 0.314 0.091 0.500
Br 8j 0.344 0.366 0.500
O 4b 0.500 0.000 0.750
Pb has 7 Br/O at 2.34–3.51 Å.

The relaxation of Pb2Br2O on the coarser k-mesh, printed by the script:
step   energy/eV  volume/Å³  force/(eV/Å)  pressure/GPa  cycles
   1  -297.81127    285.087        0.0714        -0.807       9
   2  -297.83051    279.415        0.0734        -0.353      12
   3   -297.8398    275.821        0.0168         0.015      12
   4  -297.84033    276.184        0.0063         0.038      11

VASP's OSZICAR for Pb2Br2O, on the final 4×4×4 k-mesh:
       N       E                     dE             d eps       ncg     rms          rms(c)
DAV:   1    -0.297863581222E+03   -0.29786E+03   -0.14903E+00  2832   0.137E+01    0.110E+00
DAV:   2    -0.297839568587E+03    0.24013E-01   -0.15724E-01  4168   0.468E+00    0.485E-01
DAV:   3    -0.297840165868E+03   -0.59728E-03   -0.29038E-02  3748   0.141E+00    0.307E-01
DAV:   4    -0.297841027773E+03   -0.86190E-03   -0.75870E-03  4328   0.994E-01    0.116E-01
DAV:   5    -0.297840833706E+03    0.19407E-03   -0.11181E-03  4048   0.471E-01    0.536E-02
DAV:   6    -0.297840904901E+03   -0.71194E-04   -0.49947E-04  3640   0.111E-01    0.149E-02
DAV:   7    -0.297840902491E+03    0.24097E-05   -0.22788E-05  2904   0.589E-02
   1 F= -.29784090E+03 E0= -.29784090E+03  d E =-.163791E-78

Pb13Br6O10, as DFT relaxed it:
C2/c; a 16.446, b 7.156, c 23.885, α 90.0, β 98.4, γ 90.0
Pb 8f 0.734 0.101 0.938
Pb 8f 0.584 0.573 0.133
Pb 8f 0.676 0.939 0.650
Pb 4e 0.000 0.771 0.250
Pb 8f 0.895 0.780 0.709
Pb 8f 0.547 0.256 0.011
Pb 8f 0.866 0.919 0.083
Br 8f 0.969 0.474 0.130
Br 8f 0.687 0.322 0.253
Br 8f 0.839 0.662 0.961
O 8f 0.828 0.845 0.519
O 8f 0.805 0.851 0.636
O 8f 0.524 0.494 0.317
O 8f 0.991 0.990 0.559
O 8f 0.641 0.691 0.599
Pb has 3 to 5 Br/O at 2.18–3.52 Å (uncounted ones from 2.83).

The relaxation of Pb13Br6O10 on the coarser k-mesh, printed by the script:
step    energy/eV  volume/Å³  force/(eV/Å)  pressure/GPa  cycles
   1  -1789.73628   1472.673        0.0709         -1.17       9
   2  -1789.92893   1443.405          0.07        -0.748      11
   3  -1790.06988   1407.922        0.0348        -0.254      11
   4  -1790.08557   1390.443        0.0097         0.049      11

VASP's OSZICAR for Pb13Br6O10, on the final 4×3×1 k-mesh:
       N       E                     dE             d eps       ncg     rms          rms(c)
DAV:   1    -0.179031669357E+04   -0.17903E+04   -0.96999E+00  6570   0.162E+01    0.310E+00
DAV:   2    -0.179011592240E+04    0.20077E+00   -0.13070E+00  8775   0.621E+00    0.129E+00
DAV:   3    -0.179012792651E+04   -0.12004E-01   -0.39429E-01  8820   0.184E+00    0.101E+00
DAV:   4    -0.179012362892E+04    0.42976E-02   -0.61126E-02  8580   0.158E+00    0.482E-01
DAV:   5    -0.179012447198E+04   -0.84307E-03   -0.27077E-02  8325   0.533E-01    0.204E-01
DAV:   6    -0.179012372318E+04    0.74881E-03   -0.34209E-03  9135   0.264E-01    0.767E-02
DAV:   7    -0.179012373698E+04   -0.13799E-04   -0.18553E-03  7755   0.114E-01    0.270E-02
DAV:   8    -0.179012373495E+04    0.20226E-05   -0.18123E-04  6570   0.653E-02    0.235E-02
DAV:   9    -0.179012372757E+04    0.73827E-05   -0.18716E-05  3660   0.354E-02
   1 F= -.17901237E+04 E0= -.17901237E+04  d E =-.371055-105

K4PbBr6, as DFT relaxed it:
R-3c; a 12.914, b 12.914, c 15.698, α 90.0, β 90.0, γ 120.0
K 6a 0.000 0.000 0.250
K 18e 0.719 0.667 0.417
Pb 6b 0.000 0.000 0.000
Br 36f 0.966 0.169 0.611
K has 6 or 8 Br at 3.26–3.56 Å; Pb has 6 Br at 2.99 Å.

The relaxation of K4PbBr6 on the coarser k-mesh, printed by the script:
step   energy/eV  volume/Å³  force/(eV/Å)  pressure/GPa  cycles
   1   -370.9885    786.544        0.0186        -0.548      11
   2  -371.02967    770.918        0.0177         -0.27      12
   3  -371.04278     755.79        0.0103          0.04      12

VASP's OSZICAR for K4PbBr6, on the final 3×3×3 k-mesh:
       N       E                     dE             d eps       ncg     rms          rms(c)
DAV:   1    -0.371017641344E+03   -0.37102E+03   -0.33328E+00  1736   0.962E+00    0.115E+00
DAV:   2    -0.371040242089E+03   -0.22601E-01   -0.29992E-01  2544   0.300E+00    0.169E+00
DAV:   3    -0.371042831123E+03   -0.25890E-02   -0.13821E-02  2280   0.740E-01    0.153E+00
DAV:   4    -0.371047576300E+03   -0.47452E-02   -0.14345E-02  2176   0.757E-01    0.282E-01
DAV:   5    -0.371047306181E+03    0.27012E-03   -0.14629E-03  2440   0.257E-01    0.300E-01
DAV:   6    -0.371047180474E+03    0.12571E-03   -0.12430E-03  2128   0.176E-01    0.216E-01
DAV:   7    -0.371047216625E+03   -0.36151E-04   -0.22655E-04  2208   0.910E-02    0.690E-02
DAV:   8    -0.371047216817E+03   -0.19194E-06   -0.65795E-06  1304   0.232E-02
   1 F= -.37104722E+03 E0= -.37104722E+03  d E =-.633065E-86

K2Pb3Br8, as DFT relaxed it:
C2/m; a 16.011, b 8.795, c 7.527, α 90.0, β 108.4, γ 90.0
K 4i 0.764 0.500 0.340
Pb 4g 0.000 0.260 0.000
Pb 2c 0.000 0.000 0.500
Br 4i 0.881 0.500 0.056
Br 4i 0.886 0.000 0.091
Br 8j 0.615 0.736 0.404
K has 6 Br at 3.24–3.37 Å; Pb has 6 Br at 2.96–3.14 Å.

The relaxation of K2Pb3Br8 on the coarser k-mesh, printed by the script:
step   energy/eV  volume/Å³  force/(eV/Å)  pressure/GPa  cycles
   1  -304.59121    526.723        0.0378        -0.527      10
   2  -304.62237    516.255        0.0405        -0.277      11
   3  -304.64051    502.681        0.0326         0.027      10
   4  -304.64131    502.891        0.0151         0.028      12

VASP's OSZICAR for K2Pb3Br8, on the final 3×3×3 k-mesh:
       N       E                     dE             d eps       ncg     rms          rms(c)
DAV:   1    -0.304641404692E+03   -0.30464E+03   -0.21185E+00  2136   0.118E+01    0.891E-01
DAV:   2    -0.304648598200E+03   -0.71935E-02   -0.19610E-01  2712   0.364E+00    0.814E-01
DAV:   3    -0.304645810226E+03    0.27880E-02   -0.11268E-02  2504   0.786E-01    0.531E-01
DAV:   4    -0.304644858714E+03    0.95151E-03   -0.10185E-02  2448   0.779E-01    0.119E-01
DAV:   5    -0.304645222293E+03   -0.36358E-03   -0.36845E-03  2344   0.340E-01    0.958E-02
DAV:   6    -0.304645154759E+03    0.67534E-04   -0.28767E-04  2552   0.165E-01    0.399E-02
DAV:   7    -0.304645158917E+03   -0.41578E-05   -0.14094E-04  2456   0.684E-02    0.101E-02
DAV:   8    -0.304645158806E+03    0.11047E-06   -0.78509E-06  1616   0.388E-02
   1 F= -.30464516E+03 E0= -.30464516E+03  d E =-.221770-110

K2Ca3Br8, as DFT relaxed it:
C2/m; a 15.732, b 8.519, c 7.309, α 90.0, β 108.7, γ 90.0
K 4i 0.735 0.000 0.162
Ca 2a 0.000 0.000 0.000
Ca 4h 0.000 0.260 0.500
Br 8j 0.891 0.233 0.100
Br 4i 0.606 0.500 0.408
Br 4i 0.616 0.000 0.449
K has 6 Br at 3.22–3.33 Å; Ca has 6 Br at 2.84–2.97 Å.

The relaxation of K2Ca3Br8 on the coarser k-mesh, printed by the script:
step   energy/eV  volume/Å³  force/(eV/Å)  pressure/GPa  cycles
   1  -184.55478    482.272        0.0348        -0.553       9
   2   -184.5803    472.689        0.0351        -0.261      11
   3  -184.58974    463.849         0.006         0.023      10

VASP's OSZICAR for K2Ca3Br8, on the final 4×3×3 k-mesh:
       N       E                     dE             d eps       ncg     rms          rms(c)
DAV:   1    -0.184672922361E+03   -0.18467E+03   -0.31562E+00  2984   0.108E+01    0.325E+00
DAV:   2    -0.184605424026E+03    0.67498E-01   -0.26532E-01  3224   0.376E+00    0.101E+00
DAV:   3    -0.184589759057E+03    0.15665E-01   -0.70072E-02  3152   0.103E+00    0.699E-01
DAV:   4    -0.184589985445E+03   -0.22639E-03   -0.54687E-03  3224   0.399E-01    0.253E-01
DAV:   5    -0.184589761736E+03    0.22371E-03   -0.37761E-03  3112   0.248E-01    0.931E-02
DAV:   6    -0.184589779192E+03   -0.17455E-04   -0.33990E-04  3192   0.120E-01    0.493E-02
DAV:   7    -0.184589775217E+03    0.39750E-05   -0.44472E-05  3088   0.358E-02    0.177E-02
DAV:   8    -0.184589777494E+03   -0.22768E-05   -0.37420E-06  1904   0.137E-02
   1 F= -.18458978E+03 E0= -.18458978E+03  d E =-.106012E-14

CaPb2Br6, as DFT relaxed it:
C2/m; a 17.478, b 4.357, c 7.908, α 90.0, β 90.2, γ 90.0
Ca 2b 0.000 0.500 0.000
Pb 4i 0.315 0.500 0.725
Br 4i 0.337 0.000 0.004
Br 4i 0.014 0.000 0.244
Br 4i 0.155 0.500 0.522
Ca has 6 Br at 2.85–2.92 Å; Pb has 7 Br at 2.97–3.41 Å.

The relaxation of CaPb2Br6 on the coarser k-mesh, printed by the script:
step   energy/eV  volume/Å³  force/(eV/Å)  pressure/GPa  cycles
   1  -214.20328    327.765        0.0566        -0.501       9
   2  -214.22532    321.235        0.0544        -0.335      10
   3  -214.25072    311.874        0.0371        -0.096       9
   4   -214.2687    303.014        0.0592         0.139      10
   5  -214.28766    296.245        0.1411         0.298      10
   6  -214.28926    290.127        0.2342         0.547      10
   7  -214.31066    294.971        0.1822         0.294      12
   8  -214.32393    292.719        0.2199         0.374      10
   9  -214.34564    296.702        0.1521         0.148      11
  10  -214.35669    300.138        0.0962         0.018      11
  11  -214.34731    304.334        0.1318        -0.139      12
  12  -214.36588    301.727        0.0143        -0.062      10
  13  -214.36624    301.113        0.0057        -0.012      11

VASP's OSZICAR for CaPb2Br6, on the final 6×3×3 k-mesh:
       N       E                     dE             d eps       ncg     rms          rms(c)
DAV:   1    -0.214463083939E+03   -0.21446E+03   -0.16943E+00  4000   0.117E+01    0.209E+00
DAV:   2    -0.214393286345E+03    0.69798E-01   -0.18673E-01  4128   0.344E+00    0.616E-01
DAV:   3    -0.214378893294E+03    0.14393E-01   -0.56639E-02  4024   0.131E+00    0.583E-01
DAV:   4    -0.214379861496E+03   -0.96820E-03   -0.58586E-03  4200   0.666E-01    0.156E-01
DAV:   5    -0.214379297696E+03    0.56380E-03   -0.28701E-03  4216   0.340E-01    0.713E-02
DAV:   6    -0.214379332623E+03   -0.34927E-04   -0.47105E-04  4088   0.154E-01    0.336E-02
DAV:   7    -0.214379329970E+03    0.26533E-05   -0.52044E-05  3680   0.427E-02    0.120E-02
DAV:   8    -0.214379321392E+03    0.85779E-05   -0.11760E-05  3056   0.346E-02    0.475E-03
DAV:   9    -0.214379319560E+03    0.18315E-05   -0.78285E-06  2536   0.170E-02
   1 F= -.21437932E+03 E0= -.21437932E+03  d E =-.451768-111

CaBr2, as DFT relaxed it:
C2/m; a 7.332, b 4.232, c 6.699, α 90.0, β 111.2, γ 90.0
Ca 2d 0.000 0.500 0.500
Br 4i 0.751 0.000 0.251
Ca has 6 Br at 2.90 Å.

The relaxation of CaBr2 on the coarser k-mesh, printed by the script:
step  energy/eV  volume/Å³  force/(eV/Å)  pressure/GPa  cycles
   1  -44.70388    105.167        0.0109        -0.568      10
   2   -44.7131    103.068        0.0071        -0.482       9
   3  -44.72827     98.549        0.0114        -0.238      11
   4  -44.72822     95.188        0.0194         0.176      11
   5  -44.73004     96.933        0.0015        -0.018      11

VASP's OSZICAR for CaBr2, on the final 7×7×4 k-mesh:
       N       E                     dE             d eps       ncg     rms          rms(c)
DAV:   1    -0.447861196501E+02   -0.44786E+02   -0.69110E-01  5472   0.643E+00    0.131E+00
DAV:   2    -0.447378766868E+02    0.48243E-01   -0.55734E-02  5912   0.177E+00    0.538E-01
DAV:   3    -0.447303007545E+02    0.75759E-02   -0.15314E-02  6208   0.751E-01    0.265E-01
DAV:   4    -0.447302654010E+02    0.35354E-04   -0.16118E-03  5936   0.193E-01    0.875E-02
DAV:   5    -0.447302910912E+02   -0.25690E-04   -0.13870E-04  6128   0.746E-02    0.253E-02
DAV:   6    -0.447302905105E+02    0.58071E-06   -0.10427E-05  5704   0.239E-02    0.179E-02
DAV:   7    -0.447302917018E+02   -0.11913E-05   -0.19179E-06  5168   0.888E-03    0.375E-03
DAV:   8    -0.447302918570E+02   -0.15519E-06   -0.13431E-07  3648   0.228E-03
   1 F= -.44730292E+02 E0= -.44730292E+02  d E =-.858921E-27

Ca4Br6O, as DFT relaxed it:
P63mc; a 9.440, b 9.440, c 7.159, α 90.0, β 90.0, γ 120.0
Ca 6c 0.797 0.203 0.495
Ca 2b 0.667 0.333 0.086
Br 6c 0.536 0.464 0.794
Br 6c 0.731 0.865 0.616
O 2b 0.333 0.667 0.895
Ca has 4 or 8 Br/O at 2.21–3.25 Å (uncounted ones from 3.25).

The relaxation of Ca4Br6O on the coarser k-mesh, printed by the script:
step   energy/eV  volume/Å³  force/(eV/Å)  pressure/GPa  cycles
   1  -316.66712    566.812        0.0296        -0.926      10
   2  -316.70755    555.551         0.037        -0.196      12
   3  -316.71027    552.489        0.0034         0.005      12

VASP's OSZICAR for Ca4Br6O, on the final 3×3×3 k-mesh:
       N       E                     dE             d eps       ncg     rms          rms(c)
DAV:   1    -0.316772359783E+03   -0.31677E+03   -0.52034E+00  1952   0.117E+01    0.222E+00
DAV:   2    -0.316742203573E+03    0.30156E-01   -0.40819E-01  2304   0.447E+00    0.103E+00
DAV:   3    -0.316723669582E+03    0.18534E-01   -0.50634E-02  2320   0.100E+00    0.894E-01
DAV:   4    -0.316722630400E+03    0.10392E-02   -0.18039E-02  2496   0.718E-01    0.249E-01
DAV:   5    -0.316721872865E+03    0.75753E-03   -0.42305E-03  2264   0.315E-01    0.960E-02
DAV:   6    -0.316721991745E+03   -0.11888E-03   -0.35024E-03  2480   0.233E-01    0.833E-02
DAV:   7    -0.316721846181E+03    0.14556E-03   -0.68436E-04  2080   0.146E-01    0.344E-02
DAV:   8    -0.316721864425E+03   -0.18244E-04   -0.43149E-04  2256   0.817E-02    0.381E-02
DAV:   9    -0.316721842726E+03    0.21699E-04   -0.68330E-05  1760   0.574E-02    0.129E-02
DAV:  10    -0.316721842184E+03    0.54220E-06   -0.59568E-05  1896   0.300E-02
   1 F= -.31672184E+03 E0= -.31672184E+03  d E =-.618482E-16

K8CaPb5Br16O2, as DFT relaxed it:
P1; a 7.993, b 8.809, c 30.957, α 88.2, β 88.8, γ 73.7
K 0.018 0.141 0.718
K 0.394 0.056 0.930
K 0.453 0.779 0.777
K 0.861 0.159 0.981
K 0.908 0.909 0.839
K 0.009 0.646 0.716
K 0.382 0.537 0.908
K 0.471 0.275 0.780
K 0.516 0.640 0.218
K 0.894 0.556 0.430
K 0.951 0.278 0.277
K 0.361 0.658 0.481
K 0.407 0.407 0.339
K 0.507 0.145 0.216
K 0.880 0.036 0.408
K 0.970 0.773 0.280
Ca 0.915 0.412 0.845
Ca 0.414 0.910 0.345
Pb 0.104 0.833 0.587
Pb 0.540 0.050 0.635
Pb 0.578 0.182 0.516
Pb 0.155 0.382 0.580
Pb 0.522 0.490 0.609
Pb 0.604 0.332 0.087
Pb 0.039 0.549 0.135
Pb 0.078 0.681 0.016
Pb 0.654 0.880 0.080
Pb 0.021 0.988 0.109
Br 0.954 0.853 0.501
Br 0.846 0.171 0.627
Br 0.065 0.380 0.927
Br 0.174 0.117 0.815
Br 0.293 0.824 0.680
Br 0.655 0.704 0.866
Br 0.443 0.907 0.554
Br 0.726 0.965 0.743
Br 0.727 0.461 0.530
Br 0.832 0.699 0.625
Br 0.115 0.861 0.925
Br 0.173 0.579 0.812
Br 0.295 0.329 0.684
Br 0.670 0.233 0.874
Br 0.719 0.828 0.988
Br 0.761 0.453 0.759
Br 0.453 0.353 0.001
Br 0.345 0.669 0.127
Br 0.565 0.879 0.427
Br 0.673 0.616 0.315
Br 0.792 0.323 0.180
Br 0.154 0.203 0.366
Br 0.942 0.407 0.054
Br 0.225 0.463 0.243
Br 0.225 0.961 0.030
Br 0.331 0.198 0.125
Br 0.615 0.361 0.425
Br 0.672 0.077 0.312
Br 0.794 0.828 0.184
Br 0.169 0.732 0.374
Br 0.220 0.328 0.488
Br 0.259 0.951 0.259
O 0.264 0.586 0.575
O 0.457 0.262 0.584
O 0.763 0.085 0.075
O 0.956 0.760 0.084
K has 6 to 8 Br/O at 3.08–3.80 Å; Ca has 6 Br at 2.81–2.99 Å; Pb has 3 to 6 Br/O at 2.21–3.43 Å (uncounted ones from 3.36).

The relaxation of K8CaPb5Br16O2 on the coarser k-mesh, printed by the script:
step    energy/eV  volume/Å³  force/(eV/Å)  pressure/GPa  cycles
   1  -1256.67084   2081.527        0.2569         0.405      13
   2  -1256.65514   2123.431         0.253         0.088      13
   3  -1256.73299    2091.23        0.0255          0.03      14

VASP's OSZICAR for K8CaPb5Br16O2, on the final 3×3×1 k-mesh:
       N       E                     dE             d eps       ncg     rms          rms(c)
DAV:   1    -0.125673034556E+04   -0.12567E+04   -0.10330E+01  4335   0.119E+01    0.265E+00
DAV:   2    -0.125677349740E+04   -0.43152E-01   -0.14409E+00  5820   0.427E+00    0.219E+00
DAV:   3    -0.125675850398E+04    0.14993E-01   -0.12796E-01  6270   0.128E+00    0.174E+00
DAV:   4    -0.125674594226E+04    0.12562E-01   -0.28758E-02  6210   0.908E-01    0.825E-01
DAV:   5    -0.125673886526E+04    0.70770E-02   -0.35234E-02  5715   0.687E-01    0.361E-01
DAV:   6    -0.125673986871E+04   -0.10035E-02   -0.28517E-02  6390   0.399E-01    0.283E-01
DAV:   7    -0.125673886687E+04    0.10018E-02   -0.25599E-03  5775   0.239E-01    0.175E-01
DAV:   8    -0.125673863229E+04    0.23458E-03   -0.24652E-03  5610   0.116E-01    0.115E-01
DAV:   9    -0.125673832249E+04    0.30980E-03   -0.55572E-04  5910   0.126E-01    0.553E-02
DAV:  10    -0.125673831562E+04    0.68756E-05   -0.79676E-04  4725   0.502E-02    0.341E-02
DAV:  11    -0.125673827800E+04    0.37612E-04   -0.73179E-05  4050   0.374E-02    0.151E-02
DAV:  12    -0.125673826772E+04    0.10285E-04   -0.11720E-04  4530   0.331E-02
   1 F= -.12567383E+04 E0= -.12567383E+04  d E =-.185127E-26

K6CaPb4Br14O, as DFT relaxed it:
P1; a 8.451, b 12.855, c 15.624, α 80.0, β 88.7, γ 88.5
K 0.898 0.898 0.109
K 0.021 0.207 0.214
K 0.026 0.046 0.669
K 0.645 0.245 0.421
K 0.512 0.677 0.618
K 0.208 0.568 0.448
K 0.898 0.398 0.609
K 0.021 0.708 0.714
K 0.026 0.545 0.170
K 0.646 0.744 0.922
K 0.512 0.176 0.117
K 0.208 0.068 0.947
Ca 0.489 0.026 0.599
Ca 0.489 0.525 0.099
Pb 0.356 0.009 0.379
Pb 0.764 0.926 0.439
Pb 0.372 0.783 0.209
Pb 0.723 0.094 0.871
Pb 0.356 0.509 0.880
Pb 0.764 0.426 0.939
Pb 0.372 0.284 0.709
Pb 0.723 0.594 0.372
Br 0.393 0.040 0.775
Br 0.361 0.228 0.299
Br 0.877 0.154 0.020
Br 0.740 0.875 0.648
Br 0.053 0.744 0.285
Br 0.949 0.916 0.876
Br 0.269 0.214 0.553
Br 0.703 0.187 0.637
Br 0.972 0.100 0.419
Br 0.556 0.460 0.505
Br 0.238 0.886 0.574
Br 0.469 0.761 0.409
Br 0.219 0.004 0.163
Br 0.660 0.984 0.254
Br 0.394 0.539 0.275
Br 0.361 0.728 0.799
Br 0.877 0.654 0.521
Br 0.740 0.375 0.148
Br 0.053 0.244 0.785
Br 0.949 0.417 0.377
Br 0.269 0.713 0.053
Br 0.704 0.686 0.137
Br 0.972 0.600 0.919
Br 0.556 0.959 0.005
Br 0.238 0.386 0.074
Br 0.469 0.260 0.909
Br 0.219 0.505 0.663
Br 0.660 0.484 0.754
O 0.558 0.030 0.462
O 0.559 0.529 0.962
K has 6 to 8 Br/O at 2.84–3.74 Å; Ca has 6 Br/O at 2.20–3.01 Å; Pb has 4 to 6 Br/O at 2.22–3.35 Å (uncounted ones from 3.41).

The relaxation of K6CaPb4Br14O on the coarser k-mesh, printed by the script:
step    energy/eV  volume/Å³  force/(eV/Å)  pressure/GPa  cycles
   1  -1028.65094   1661.552        0.3479         0.478      10
   2  -1028.63714   1695.003        0.3428          0.17      14
   3  -1028.73349   1670.689        0.0296          0.02      15

VASP's OSZICAR for K6CaPb4Br14O, on the final 3×2×2 k-mesh:
       N       E                     dE             d eps       ncg     rms          rms(c)
DAV:   1    -0.102874276261E+04   -0.10287E+04   -0.81899E+00  5370   0.109E+01    0.257E+00
DAV:   2    -0.102872478164E+04    0.17981E-01   -0.78911E-01  7575   0.423E+00    0.201E+00
DAV:   3    -0.102871904413E+04    0.57375E-02   -0.11764E-01  8415   0.122E+00    0.135E+00
DAV:   4    -0.102871802317E+04    0.10210E-02   -0.14796E-02  7500   0.810E-01    0.609E-01
DAV:   5    -0.102871780244E+04    0.22073E-03   -0.13571E-02  7575   0.387E-01    0.226E-01
DAV:   6    -0.102871808099E+04   -0.27855E-03   -0.82243E-03  8805   0.373E-01    0.182E-01
DAV:   7    -0.102871767725E+04    0.40375E-03   -0.17337E-03  6660   0.274E-01    0.767E-02
DAV:   8    -0.102871781779E+04   -0.14054E-03   -0.16642E-03  6705   0.654E-02    0.592E-02
DAV:   9    -0.102871775307E+04    0.64714E-04   -0.13490E-04  6315   0.609E-02    0.212E-02
DAV:  10    -0.102871776448E+04   -0.11411E-04   -0.22258E-04  6795   0.389E-02    0.212E-02
DAV:  11    -0.102871775986E+04    0.46250E-05   -0.10312E-05  3585   0.211E-02
   1 F= -.10287178E+04 E0= -.10287178E+04  d E =-.416158E-57
